# A search for spin spirals for NbCrO4: Eu3Nb4CrO16

Its self-consistent runs, the preliminary ones and those for corrections included. Energies and band edges depend on the program, functional, cutoff and k-points. A gap that is reported also takes in k-points off these meshes. This build of our DFT code has its own zero of energy, so its totals and levels can't be compared with an earlier build's, and its gaps can differ too
| Program | Functional | Cutoff (eV) | Cell | Å³/atom | k-points | Energy (eV) | Band edges on its mesh (eV) | Pressure (GPa) | Largest force (eV/Å) |
| --- | --- | --- | --- | --- | --- | --- | --- | --- | --- |
| Our DFT code | r2scan+rvv10 (spin) | 500 | Cr4Nb4O16 | 10.573 | 28 | −231.86979 | −5.0333 −3.1234 | −0.475 | 0.0145 |
| Our DFT code | r2scan+rvv10 (spin) | 500 | Cr2Nb2O8 | 10.573 | 52 | −115.92166 | −5.0342 −3.1511 | −0.453 | 0.0805 |
| Our DFT code | r2scan+rvv10 (spin) | 500 | Cr4Nb4O16 | 10.573 | 28 | −231.84506 | −5.0281 −3.1499 | −0.460 | 0.0860 |
| Our DFT code | r2scan+rvv10 (spin) | 500 | Cr4Nb4O16 | 10.573 | 27 | −231.85176 | −5.1055 −3.1467 | −0.477 | 0.0818 |
| Our DFT code | r2scan+rvv10 (spin) | 500 | Cr4Nb4O16 | 10.573 | 27 | −231.86343 | −5.0315 −3.1472 | −0.457 | 0.0189 |
| Our DFT code | r2scan+rvv10 (spin) | 500 | Cr4Nb4O16 | 10.573 | 37 | −231.84912 | −4.9333 −3.1280 | −0.447 | 0.0803 |
| Our DFT code | r2scan+rvv10 (spin) | 500 | Cr4Nb4O16 | 10.573 | 32 | −231.84206 | −5.0285 −3.1453 | −0.454 | 0.0923 |
| Our DFT code | r2scan+rvv10 (spin) | 500 | Cr4Nb4O16 | 10.573 | 32 | −231.86386 | −4.8416 −3.1183 | −0.441 | 0.0086 |
| Our DFT code | r2scan+rvv10 (spin) | 500 | Cr4Nb4O16 | 10.573 | 42 | −231.85471 | −4.9879 −3.1685 | −0.455 | 0.0861 |
| Our DFT code | r2scan+rvv10 (spin) | 500 | Cr4Nb4O16 | 10.573 | 38 | −231.85410 | −5.0594 −3.1621 | −0.454 | 0.0836 |
| Our DFT code | r2scan+rvv10 (spin) | 500 | Cr4Nb4O16 | 10.573 | 28 | −231.85428 | −4.7415 −3.2699 | −0.401 | 0.0112 |
| Our DFT code | r2scan+rvv10 (spin) | 500 | Cr2Nb2O8 | 10.573 | 52 | −115.92714 | −4.7415 −3.2699 | −0.401 | 0.0112 |
| Our DFT code | r2scan+rvv10 (spin) | 500 | Cr4Nb4O16 | 10.573 | 27 | −231.85428 | −4.6839 −3.2699 | −0.402 | 0.0112 |
| Our DFT code | r2scan+rvv10 (spin) | 500 | Cr4Nb4O16 | 10.573 | 26 | −231.85427 | −4.7415 −3.2699 | −0.401 | 0.0112 |
| Our DFT code | r2scan+rvv10 (spin) | 500 | Cr4Nb4O16 | 10.573 | 32 | −231.85428 | −4.6839 −3.2699 | −0.402 | 0.0112 |
| Our DFT code | r2scan+rvv10 (spin) | 500 | Cr4Nb4O16 | 10.573 | 28 | −231.85428 | −4.7053 −3.2699 | −0.402 | 0.0112 |
| Our DFT code | r2scan+rvv10 (spin) | 500 | Cr4Nb4O16 | 10.573 | 26 | −231.85428 | −4.7053 −3.2699 | −0.402 | 0.0112 |
| Our DFT code | r2scan+rvv10 (non-collinear) | 500 | Cr8Nb8O32 | 10.573 | 18 | −463.71936 | −4.8950 −3.1078 |  |  |
| Our DFT code | r2scan+rvv10 (spin) | 500 | Cr4Nb4O16 | 10.573 | 33 | −231.86979 | −5.0278 −3.1234 | −0.475 | 0.0145 |
